# A swap for S3: Mg3Ga2B4O12

Its self-consistent runs, the preliminary ones and those for corrections included. Energies and band edges depend on the cutoff and k-points, and different programs and functionals share no zero. A gap that is reported also takes in k-points off these meshes
| Program | Functional | Cutoff (eV) | Cell | Å³/atom | k-points | Energy (eV) | Band edges on its mesh (eV) | Pressure (GPa) | Largest force (eV/Å) |
| --- | --- | --- | --- | --- | --- | --- | --- | --- | --- |
| Our DFT code | r2scan+rvv10 | 500 | Mg6Ga4B8O24 | 8.774 | 19 | −41650.63944 | 6.7460 11.8521 | 0.102 | 0.1055 |
| Our DFT code | r2scan+rvv10 | 500 | Mg6Ga4B8O24 | 8.779 | 19 | −41650.64339 | 6.7374 11.8773 | 0.002 | 0.0112 |
| Our DFT code | r2scan+rvv10 | 500 | Mg6Ga4B8O24 | 8.779 | 50 | −41650.64339 | 6.7430 11.8773 | 0.002 | 0.0112 |
| Our DFT code | r2scan+rvv10 | 500 | Mg12Ga8B16O48 | 8.779 | 6 | −83301.20182 | 6.7491 11.7819 | −0.044 | 0.0200 |
| Our DFT code | r2scan+rvv10 (spin) | 500 | Mg12Ga8B16O48 | 8.779 | 6 | −83301.20182 | 6.7491 11.7818 | −0.044 | 0.0200 |
| Our DFT code | r2scan+rvv10 | 500 | Mg12Ga8B16O48 | 8.779 | 6 | −83301.17735 | 6.8510 11.7765 | 0.109 | 0.0032 |
| Our DFT code | r2scan+rvv10 (spin) | 500 | Mg12Ga8B16O48 | 8.779 | 6 | −83301.17735 | 6.8510 11.7765 | 0.109 | 0.0032 |
| Our DFT code | r2scan+rvv10 | 500 | Mg12Ga8B16O48 | 8.779 | 6 | −83301.01110 | 7.0313 11.8363 | 0.168 | 0.0233 |
| Our DFT code | r2scan+rvv10 (spin) | 500 | Mg12Ga8B16O48 | 8.779 | 6 | −83301.01110 | 7.0313 11.8362 | 0.168 | 0.0233 |
| Our DFT code | r2scan+rvv10 | 500 | Mg6Ga4B8O24 | 8.779 | 28 | −41650.64333 | 6.7384 11.8773 | 0.002 | 0.0111 |
| Our DFT code | r2scan+rvv10 | 500 | Mg6Ga4B8O24 | 8.779 | 19 | −41650.64339 | 6.7374 11.8773 |  |  |
| Our DFT code | r2scan+rvv10 | 500 | Mg6Ga4B8O24 | 8.779 | 10 | −41650.64310 | 6.7430 11.8773 | 0.001 | 0.0110 |
| Our DFT code | r2scan+rvv10 | 500 | Mg12Ga8B16O48 | 8.779 | 14 | −83301.20228 | 6.7434 11.7819 | −0.043 | 0.0200 |
| Our DFT code | r2scan+rvv10 | 500 | Mg12Ga8B16O48 | 8.779 | 14 | −83301.17780 | 6.8721 11.7765 | 0.110 | 0.0033 |
| Our DFT code | r2scan+rvv10 | 500 | Mg12Ga8B16O48 | 8.779 | 6 | −83301.28616 | 6.7421 11.8771 | 0.000 | 0.0108 |
